# Thermal expansion and heat capacity: Sm4Au3Br11, polymorph S7

The nominal charges in Sm4Au3Br11 are Sm +2, Au +1 and Br -1.

Thermal expansion and heat capacity of polymorph S7, from harmonic phonons in the learned potential
| At 300 K | Value | Error bar | The bar covers |
| --- | --- | --- | --- |
| Volume expansion, first order (10⁻⁶/K) | 58.1 | ±4.2 | supercell, mesh and strain; the two theories |
| Volume expansion, quasi-harmonic over volume (10⁻⁶/K) | 62.3 | ±4.2 | the two theories; the fit's range |
| Grüneisen parameter, αBV/Cv | 1.11 | ±0.08 | supercell, mesh and strain; the two theories |
| Cp (J/(K mol of atoms)) | 24.87 | ±0.08 | supercell, mesh and strain; the expansion's bar |
| Vibrational entropy (J/(K mol of atoms)) | 45.28 | ±0.01 | supercell, mesh and strain |
| Static bulk modulus (GPa) | 27.5 | ±0.1 | supercell, mesh and strain |
| Bulk modulus, quasi-harmonic over volume (GPa) | 24.6 | ±0.1 | the fit's range |
| Cp (J/(g K)) | 0.216 | ±0.001 | supercell, mesh and strain; the expansion's bar |
| Debye temperature of the hot limit, from the mean square frequency (K) | 210 | not calculated | nothing |

Linear expansion of S7 at 300 K, to first order (10⁻⁶/K)
| Run | Along a | Along b | Along c | Least principal value | Middle | Greatest |
| --- | --- | --- | --- | --- | --- | --- |
| Main | 17.0 | 10.1 | 31.6 | 9.3 | 17.0 | 31.8 |
| Repeated with other settings | 16.8 | 10.5 | 31.3 | 9.7 | 16.8 | 31.5 |

Against temperature
| T (K) | Volume expansion, first order (10⁻⁶/K) | Volume expansion, quasi-harmonic over volume (10⁻⁶/K) | Cp, first order (J/(g K)) | Bulk modulus, quasi-harmonic over volume (GPa) |
| --- | --- | --- | --- | --- |
| 100 | 49.7 | 50.9 | 0.178 | 26.5 |
| 200 | 56.6 | 59.3 | 0.208 | 25.5 |
| 300 | 58.1 | 62.3 | 0.216 | 24.6 |
| 400 | 58.6 | 64.4 | 0.220 | 23.6 |
| 600 | 59.0 | 68.2 | 0.225 | 21.8 |
| 900 | 59.2 | 73.8 | 0.230 | 19.1 |

Sources of the error bar on the first-order volume expansion of S7, added in quadrature
| Source | Arithmetic | Change (10⁻⁶/K) |
| --- | --- | --- |
| supercell, mesh and strain | 57.94 − 58.08 | −0.14 |
| the two theories | 62.29 − 58.08 | 4.21 |

Limits and warnings
No bar covers anharmonicity beyond the quasi-harmonic level or the functional's error.
The potential has no spins, so magnetic order, its heat capacity and its coupling to the lattice are left out.
In S7 42% of the rms force at 600 K isn't harmonic, so its values at that temperature and above are rough.
No separate long-range electric term is added to the phonons, so the splitting of longitudinal from transverse optical modes is missing at Γ and rough near it.
Values above room temperature assume that the phase survives. The electrons' heat capacity is left out.

Wall time and hardware
The relaxation and the phonons at rest, under strain and at each volume, with their tests, in the learned potential, for S7 (36 atoms in the cell): 107 s on one H100 and 20 CPU cores, both shared with up to five other calculations.
